# Tests for magnetic moments: NaZn6Cu6Ag5I24

The nominal charges in NaZn6Cu6Ag5I24 are Na +1, Zn +2, Cu +1, Ag +1 and I -1.

Our DFT code, spin-polarised r²SCAN, polymorph F1 (state F1-1), seeded moments: parallel (some lines and columns)
Crystal: 42 atoms, lattice volume = 1385.127 Å³
Starting moments: Σ|m| = 42 μB on 42 of 42 sites
SCF iter   1: F=-279894.491452 eV  dr2=7.03e1  M=0.000 μB ∫|m|=2.446 μB
SCF iter   2: F=-279935.180768 eV  dr2=1.43e1  M=0.000 μB ∫|m|=2.007 μB
SCF iter  10: F=-279942.907904 eV  dr2=1.51e-3  M=0.000 μB ∫|m|=0.132 μB
SCF iter  19: F=-279942.908753 eV  dr2=1.45e-9  M=0.000 μB ∫|m|=0.000 μB
SCF converged after 19 iterations
Magnetization: 0.0000 μB (349.0000 up, 349.0000 down)
Absolute magnetization: 0.0001 μB (∫|ρ↑−ρ↓|, with the PAW one-centre terms)
E sigma→0 (E₀):  -279942.908753 eV

Our DFT code, spin-polarised r²SCAN, polymorph F1 (state F1-1), seeded moments: opposed 1 (some lines and columns)
Crystal: 42 atoms, lattice volume = 1385.127 Å³
Starting moments: Σ|m| = 42 μB on 42 of 42 sites
SCF iter   1: F=-279893.586137 eV  dr2=7.11e1  M=0.000 μB ∫|m|=2.874 μB
SCF iter   2: F=-279935.108331 eV  dr2=1.42e1  M=0.000 μB ∫|m|=2.387 μB
SCF iter  10: F=-279942.907466 eV  dr2=1.55e-3  M=0.000 μB ∫|m|=0.120 μB
SCF iter  19: F=-279942.908753 eV  dr2=2.10e-9  M=0.000 μB ∫|m|=0.000 μB
SCF converged after 19 iterations
Magnetization: 0.0000 μB (349.0000 up, 349.0000 down)
Absolute magnetization: 0.0001 μB (∫|ρ↑−ρ↓|, with the PAW one-centre terms)
E sigma→0 (E₀):  -279942.908753 eV

Our DFT code, spin-polarised r²SCAN, polymorph F1 (state F1-1), seeded moments: opposed 2 (some lines and columns)
Crystal: 42 atoms, lattice volume = 1385.127 Å³
Starting moments: Σ|m| = 42 μB on 42 of 42 sites
SCF iter   1: F=-279893.616283 eV  dr2=7.11e1  M=0.000 μB ∫|m|=2.789 μB
SCF iter   2: F=-279935.128192 eV  dr2=1.42e1  M=0.000 μB ∫|m|=2.304 μB
SCF iter  10: F=-279942.907444 eV  dr2=1.54e-3  M=0.000 μB ∫|m|=0.122 μB
SCF iter  19: F=-279942.908753 eV  dr2=3.60e-9  M=0.000 μB ∫|m|=0.000 μB
SCF converged after 19 iterations
Magnetization: 0.0000 μB (349.0000 up, 349.0000 down)
Absolute magnetization: 0.0001 μB (∫|ρ↑−ρ↓|, with the PAW one-centre terms)
E sigma→0 (E₀):  -279942.908753 eV

Our DFT code, spin-polarised r²SCAN, polymorph F3 (state F3-1), seeded moments: parallel (some lines and columns)
Crystal: 42 atoms, lattice volume = 1381.335 Å³
Starting moments: Σ|m| = 42 μB on 42 of 42 sites
SCF iter   1: F=-279893.748604 eV  dr2=7.12e1  M=0.000 μB ∫|m|=2.446 μB
SCF iter   2: F=-279934.962489 eV  dr2=1.45e1  M=0.000 μB ∫|m|=2.007 μB
SCF iter  10: F=-279942.824831 eV  dr2=1.44e-3  M=0.000 μB ∫|m|=0.131 μB
SCF iter  19: F=-279942.825652 eV  dr2=1.28e-9  M=0.000 μB ∫|m|=0.000 μB
SCF converged after 19 iterations
Magnetization: 0.0000 μB (349.0000 up, 349.0000 down)
Absolute magnetization: 0.0001 μB (∫|ρ↑−ρ↓|, with the PAW one-centre terms)
E sigma→0 (E₀):  -279942.825652 eV

Our DFT code, spin-polarised r²SCAN, polymorph F3 (state F3-1), seeded moments: opposed 1 (some lines and columns)
Crystal: 42 atoms, lattice volume = 1381.335 Å³
Starting moments: Σ|m| = 42 μB on 42 of 42 sites
SCF iter   1: F=-279892.825557 eV  dr2=7.20e1  M=0.000 μB ∫|m|=2.888 μB
SCF iter   2: F=-279934.889413 eV  dr2=1.44e1  M=0.000 μB ∫|m|=2.393 μB
SCF iter  10: F=-279942.824474 eV  dr2=1.45e-3  M=0.000 μB ∫|m|=0.122 μB
SCF iter  19: F=-279942.825652 eV  dr2=1.92e-9  M=0.000 μB ∫|m|=0.000 μB
SCF converged after 19 iterations
Magnetization: 0.0000 μB (349.0000 up, 349.0000 down)
Absolute magnetization: 0.0001 μB (∫|ρ↑−ρ↓|, with the PAW one-centre terms)
E sigma→0 (E₀):  -279942.825652 eV

Our DFT code, spin-polarised r²SCAN, polymorph F3 (state F3-1), seeded moments: opposed 2 (some lines and columns)
Crystal: 42 atoms, lattice volume = 1381.335 Å³
Starting moments: Σ|m| = 42 μB on 42 of 42 sites
SCF iter   1: F=-279892.816658 eV  dr2=7.20e1  M=0.000 μB ∫|m|=2.805 μB
SCF iter   2: F=-279934.912047 eV  dr2=1.44e1  M=0.000 μB ∫|m|=2.319 μB
SCF iter  10: F=-279942.824837 eV  dr2=1.44e-3  M=0.000 μB ∫|m|=0.125 μB
SCF iter  19: F=-279942.825652 eV  dr2=2.69e-9  M=0.000 μB ∫|m|=0.000 μB
SCF converged after 19 iterations
Magnetization: 0.0000 μB (349.0000 up, 349.0000 down)
Absolute magnetization: 0.0001 μB (∫|ρ↑−ρ↓|, with the PAW one-centre terms)
E sigma→0 (E₀):  -279942.825652 eV

Our DFT code, spin-polarised r²SCAN, polymorph S764, seeded moments: parallel (some lines and columns)
Crystal: 42 atoms, lattice volume = 1384.115 Å³
Starting moments: Σ|m| = 42 μB on 42 of 42 sites
SCF iter   1: F=-279893.597542 eV  dr2=7.12e1  M=0.000 μB ∫|m|=2.445 μB
SCF iter   2: F=-279935.030265 eV  dr2=1.43e1  M=0.000 μB ∫|m|=2.008 μB
SCF iter  10: F=-279942.832457 eV  dr2=1.31e-3  M=0.000 μB ∫|m|=0.132 μB
SCF iter  19: F=-279942.833246 eV  dr2=1.69e-9  M=0.000 μB ∫|m|=0.000 μB
SCF converged after 19 iterations
Magnetization: 0.0000 μB (349.0000 up, 349.0000 down)
Absolute magnetization: 0.0001 μB (∫|ρ↑−ρ↓|, with the PAW one-centre terms)
E sigma→0 (E₀):  -279942.833246 eV

Our DFT code, spin-polarised r²SCAN, polymorph S764, seeded moments: opposed 1 (some lines and columns)
Crystal: 42 atoms, lattice volume = 1384.115 Å³
Starting moments: Σ|m| = 42 μB on 42 of 42 sites
SCF iter   1: F=-279892.685100 eV  dr2=7.20e1  M=0.000 μB ∫|m|=2.824 μB
SCF iter   2: F=-279934.967633 eV  dr2=1.42e1  M=0.000 μB ∫|m|=2.338 μB
SCF iter  10: F=-279942.832450 eV  dr2=1.43e-3  M=0.000 μB ∫|m|=0.115 μB
SCF iter  19: F=-279942.833246 eV  dr2=1.54e-9  M=0.000 μB ∫|m|=0.000 μB
SCF converged after 19 iterations
Magnetization: 0.0000 μB (349.0000 up, 349.0000 down)
Absolute magnetization: 0.0001 μB (∫|ρ↑−ρ↓|, with the PAW one-centre terms)
E sigma→0 (E₀):  -279942.833246 eV

Our DFT code, spin-polarised r²SCAN, polymorph S764, seeded moments: opposed 2 (some lines and columns)
Crystal: 42 atoms, lattice volume = 1384.115 Å³
Starting moments: Σ|m| = 42 μB on 42 of 42 sites
SCF iter   1: F=-279892.703200 eV  dr2=7.20e1  M=0.000 μB ∫|m|=2.826 μB
SCF iter   2: F=-279934.975136 eV  dr2=1.42e1  M=0.000 μB ∫|m|=2.344 μB
SCF iter  10: F=-279942.832377 eV  dr2=1.46e-3  M=0.000 μB ∫|m|=0.130 μB
SCF iter  19: F=-279942.833246 eV  dr2=2.30e-9  M=0.000 μB ∫|m|=0.000 μB
SCF converged after 19 iterations
Magnetization: 0.0000 μB (349.0000 up, 349.0000 down)
Absolute magnetization: 0.0001 μB (∫|ρ↑−ρ↓|, with the PAW one-centre terms)
E sigma→0 (E₀):  -279942.833246 eV

Our DFT code, spin-polarised r²SCAN, polymorph S875, seeded moments: parallel (some lines and columns)
Crystal: 42 atoms, lattice volume = 1369.404 Å³
Starting moments: Σ|m| = 42 μB on 42 of 42 sites
SCF iter   1: F=-279892.678172 eV  dr2=7.25e1  M=0.000 μB ∫|m|=2.448 μB
SCF iter   2: F=-279934.561119 eV  dr2=1.49e1  M=0.000 μB ∫|m|=2.005 μB
SCF iter  11: F=-279942.733279 eV  dr2=1.07e-4  M=0.000 μB ∫|m|=0.054 μB
SCF iter  20: F=-279942.733398 eV  dr2=4.50e-10  M=0.000 μB ∫|m|=0.000 μB
SCF converged after 20 iterations
Magnetization: 0.0000 μB (349.0000 up, 349.0000 down)
Absolute magnetization: 0.0001 μB (∫|ρ↑−ρ↓|, with the PAW one-centre terms)
E sigma→0 (E₀):  -279942.733398 eV

Our DFT code, spin-polarised r²SCAN, polymorph S875, seeded moments: opposed 1 (some lines and columns)
Crystal: 42 atoms, lattice volume = 1369.404 Å³
Starting moments: Σ|m| = 42 μB on 42 of 42 sites
SCF iter   1: F=-279891.626160 eV  dr2=7.34e1  M=0.000 μB ∫|m|=2.887 μB
SCF iter   2: F=-279934.513119 eV  dr2=1.47e1  M=0.000 μB ∫|m|=2.394 μB
SCF iter  10: F=-279942.732605 eV  dr2=1.38e-3  M=0.000 μB ∫|m|=0.119 μB
SCF iter  19: F=-279942.733398 eV  dr2=1.82e-9  M=0.000 μB ∫|m|=0.000 μB
SCF converged after 19 iterations
Magnetization: 0.0000 μB (349.0000 up, 349.0000 down)
Absolute magnetization: 0.0001 μB (∫|ρ↑−ρ↓|, with the PAW one-centre terms)
E sigma→0 (E₀):  -279942.733398 eV

Our DFT code, spin-polarised r²SCAN, polymorph S875, seeded moments: opposed 2 (some lines and columns)
Crystal: 42 atoms, lattice volume = 1369.404 Å³
Starting moments: Σ|m| = 42 μB on 42 of 42 sites
SCF iter   1: F=-279891.670992 eV  dr2=7.34e1  M=0.000 μB ∫|m|=2.787 μB
SCF iter   2: F=-279934.537580 eV  dr2=1.47e1  M=0.000 μB ∫|m|=2.309 μB
SCF iter  10: F=-279942.732604 eV  dr2=1.31e-3  M=0.000 μB ∫|m|=0.126 μB
SCF iter  19: F=-279942.733398 eV  dr2=1.75e-9  M=0.000 μB ∫|m|=0.000 μB
SCF converged after 19 iterations
Magnetization: 0.0000 μB (349.0000 up, 349.0000 down)
Absolute magnetization: 0.0001 μB (∫|ρ↑−ρ↓|, with the PAW one-centre terms)
E sigma→0 (E₀):  -279942.733398 eV

Our DFT code, spin-polarised r²SCAN, polymorph S892, seeded moments: parallel (some lines and columns)
Crystal: 42 atoms, lattice volume = 1384.929 Å³
Starting moments: Σ|m| = 42 μB on 42 of 42 sites
SCF iter   1: F=-279889.597816 eV  dr2=7.62e1  M=0.000 μB ∫|m|=2.446 μB
SCF iter   2: F=-279933.907258 eV  dr2=1.56e1  M=0.000 μB ∫|m|=2.008 μB
SCF iter  11: F=-279942.720668 eV  dr2=1.21e-4  M=0.000 μB ∫|m|=0.056 μB
SCF iter  20: F=-279942.720795 eV  dr2=3.89e-10  M=0.000 μB ∫|m|=0.000 μB
SCF converged after 20 iterations
Magnetization: 0.0000 μB (349.0000 up, 349.0000 down)
Absolute magnetization: 0.0000 μB (∫|ρ↑−ρ↓|, with the PAW one-centre terms)
E sigma→0 (E₀):  -279942.720795 eV

Our DFT code, spin-polarised r²SCAN, polymorph S892, seeded moments: opposed 1 (some lines and columns)
Crystal: 42 atoms, lattice volume = 1384.929 Å³
Starting moments: Σ|m| = 42 μB on 42 of 42 sites
SCF iter   1: F=-279888.513306 eV  dr2=7.72e1  M=0.000 μB ∫|m|=2.957 μB
SCF iter   2: F=-279933.859237 eV  dr2=1.55e1  M=0.000 μB ∫|m|=2.452 μB
SCF iter  11: F=-279942.720684 eV  dr2=1.03e-4  M=0.000 μB ∫|m|=0.053 μB
SCF iter  20: F=-279942.720795 eV  dr2=5.04e-10  M=0.000 μB ∫|m|=0.000 μB
SCF converged after 20 iterations
Magnetization: 0.0000 μB (349.0000 up, 349.0000 down)
Absolute magnetization: 0.0000 μB (∫|ρ↑−ρ↓|, with the PAW one-centre terms)
E sigma→0 (E₀):  -279942.720795 eV

Our DFT code, spin-polarised r²SCAN, polymorph S892, seeded moments: opposed 2 (some lines and columns)
Crystal: 42 atoms, lattice volume = 1384.929 Å³
Starting moments: Σ|m| = 42 μB on 42 of 42 sites
SCF iter   1: F=-279888.542378 eV  dr2=7.72e1  M=0.000 μB ∫|m|=2.607 μB
SCF iter   2: F=-279933.890742 eV  dr2=1.55e1  M=0.000 μB ∫|m|=2.159 μB
SCF iter  10: F=-279942.720066 eV  dr2=1.36e-3  M=0.000 μB ∫|m|=0.106 μB
SCF iter  19: F=-279942.720795 eV  dr2=1.98e-9  M=0.000 μB ∫|m|=0.000 μB
SCF converged after 19 iterations
Magnetization: 0.0000 μB (349.0000 up, 349.0000 down)
Absolute magnetization: 0.0001 μB (∫|ρ↑−ρ↓|, with the PAW one-centre terms)
E sigma→0 (E₀):  -279942.720795 eV

Our DFT code, spin-polarised r²SCAN, polymorph S894, seeded moments: parallel (some lines and columns)
Crystal: 42 atoms, lattice volume = 1383.799 Å³
Starting moments: Σ|m| = 42 μB on 42 of 42 sites
SCF iter   1: F=-279893.655196 eV  dr2=7.12e1  M=0.000 μB ∫|m|=2.444 μB
SCF iter   2: F=-279934.854156 eV  dr2=1.45e1  M=0.000 μB ∫|m|=2.006 μB
SCF iter  10: F=-279942.732564 eV  dr2=1.38e-3  M=0.000 μB ∫|m|=0.132 μB
SCF iter  19: F=-279942.733379 eV  dr2=1.02e-9  M=0.000 μB ∫|m|=0.000 μB
SCF converged after 19 iterations
Magnetization: 0.0000 μB (349.0000 up, 349.0000 down)
Absolute magnetization: 0.0002 μB (∫|ρ↑−ρ↓|, with the PAW one-centre terms)
E sigma→0 (E₀):  -279942.733379 eV

Our DFT code, spin-polarised r²SCAN, polymorph S894, seeded moments: opposed 1 (some lines and columns)
Crystal: 42 atoms, lattice volume = 1383.799 Å³
Starting moments: Σ|m| = 42 μB on 42 of 42 sites
SCF iter   1: F=-279892.650141 eV  dr2=7.21e1  M=0.000 μB ∫|m|=2.823 μB
SCF iter   2: F=-279934.794192 eV  dr2=1.44e1  M=0.000 μB ∫|m|=2.320 μB
SCF iter  10: F=-279942.732607 eV  dr2=1.44e-3  M=0.000 μB ∫|m|=0.108 μB
SCF iter  19: F=-279942.733379 eV  dr2=1.23e-9  M=0.000 μB ∫|m|=0.000 μB
SCF converged after 19 iterations
Magnetization: 0.0000 μB (349.0000 up, 349.0000 down)
Absolute magnetization: 0.0001 μB (∫|ρ↑−ρ↓|, with the PAW one-centre terms)
E sigma→0 (E₀):  -279942.733379 eV

Our DFT code, spin-polarised r²SCAN, polymorph S894, seeded moments: opposed 2 (some lines and columns)
Crystal: 42 atoms, lattice volume = 1383.799 Å³
Starting moments: Σ|m| = 42 μB on 42 of 42 sites
SCF iter   1: F=-279892.654146 eV  dr2=7.21e1  M=0.000 μB ∫|m|=2.797 μB
SCF iter   2: F=-279934.815622 eV  dr2=1.44e1  M=0.000 μB ∫|m|=2.327 μB
SCF iter  10: F=-279942.732524 eV  dr2=1.42e-3  M=0.000 μB ∫|m|=0.130 μB
SCF iter  19: F=-279942.733379 eV  dr2=1.98e-9  M=0.000 μB ∫|m|=0.000 μB
SCF converged after 19 iterations
Magnetization: 0.0000 μB (349.0000 up, 349.0000 down)
Absolute magnetization: 0.0001 μB (∫|ρ↑−ρ↓|, with the PAW one-centre terms)
E sigma→0 (E₀):  -279942.733379 eV

Our DFT code, spin-polarised r²SCAN, polymorph S908, seeded moments: parallel (some lines and columns)
Crystal: 42 atoms, lattice volume = 1382.799 Å³
Starting moments: Σ|m| = 42 μB on 42 of 42 sites
SCF iter   1: F=-279893.389895 eV  dr2=7.16e1  M=0.000 μB ∫|m|=2.447 μB
SCF iter   2: F=-279934.788806 eV  dr2=1.46e1  M=0.000 μB ∫|m|=2.006 μB
SCF iter  10: F=-279942.719262 eV  dr2=1.36e-3  M=0.000 μB ∫|m|=0.132 μB
SCF iter  19: F=-279942.720074 eV  dr2=1.09e-9  M=0.000 μB ∫|m|=0.000 μB
SCF converged after 19 iterations
Magnetization: 0.0000 μB (349.0000 up, 349.0000 down)
Absolute magnetization: 0.0002 μB (∫|ρ↑−ρ↓|, with the PAW one-centre terms)
E sigma→0 (E₀):  -279942.720074 eV

Our DFT code, spin-polarised r²SCAN, polymorph S908, seeded moments: opposed 1 (some lines and columns)
Crystal: 42 atoms, lattice volume = 1382.799 Å³
Starting moments: Σ|m| = 42 μB on 42 of 42 sites
SCF iter   1: F=-279892.393326 eV  dr2=7.24e1  M=0.000 μB ∫|m|=2.868 μB
SCF iter   2: F=-279934.727932 eV  dr2=1.45e1  M=0.000 μB ∫|m|=2.357 μB
SCF iter  10: F=-279942.720004 eV  dr2=1.44e-3  M=0.000 μB ∫|m|=0.113 μB
SCF iter  19: F=-279942.720074 eV  dr2=1.29e-9  M=0.000 μB ∫|m|=0.000 μB
SCF converged after 19 iterations
Magnetization: 0.0000 μB (349.0000 up, 349.0000 down)
Absolute magnetization: 0.0001 μB (∫|ρ↑−ρ↓|, with the PAW one-centre terms)
E sigma→0 (E₀):  -279942.720074 eV

Our DFT code, spin-polarised r²SCAN, polymorph S908, seeded moments: opposed 2 (some lines and columns)
Crystal: 42 atoms, lattice volume = 1382.799 Å³
Starting moments: Σ|m| = 42 μB on 42 of 42 sites
SCF iter   1: F=-279892.409689 eV  dr2=7.24e1  M=0.000 μB ∫|m|=2.722 μB
SCF iter   2: F=-279934.750093 eV  dr2=1.45e1  M=0.000 μB ∫|m|=2.261 μB
SCF iter  11: F=-279942.719954 eV  dr2=1.05e-4  M=0.000 μB ∫|m|=0.053 μB
SCF iter  20: F=-279942.720074 eV  dr2=2.95e-10  M=0.000 μB ∫|m|=0.000 μB
SCF converged after 20 iterations
Magnetization: 0.0000 μB (349.0000 up, 349.0000 down)
Absolute magnetization: 0.0001 μB (∫|ρ↑−ρ↓|, with the PAW one-centre terms)
E sigma→0 (E₀):  -279942.720074 eV
